# The removal of an element for S1: NaCr3Cl8O

Its self-consistent runs, the preliminary ones and those for corrections included. Energies and band edges depend on the cutoff and k-points, and different programs and functionals share no zero
| Program | Functional | Cutoff (eV) | Cell | Å³/atom | k-points | Energy (eV) | Pressure (GPa) | Largest force (eV/Å) |
| --- | --- | --- | --- | --- | --- | --- | --- | --- |
| VASP | r2scan+rvv10 (spin) | 500 | Cl4 | 29.159 | 15 | −23.65406 |  | 0.0891 |
| VASP | r2scan+rvv10 | 600 | Cl4 | 25.712 | 12 | −23.71812 | 0.001 | 0.0038 |
| VASP | r2scan+rvv10 | 600 | Cl4 | 25.576 | 12 | −23.72197 | 0.000 | 0.0074 |
| VASP | r2scan+rvv10 | 600 | Cl4 | 25.576 | 42 | −23.72262 | 0.094 | 0.0053 |
| VASP | r2scan+rvv10 (spin) | 500 | Cr2Cl6 | 23.656 | 5 | −79.96390 |  | 0.0427 |
| VASP | r2scan+rvv10 (spin) | 600 | Cr2Cl6 | 22.090 | 5 | −80.05517 | 0.006 | 0.0027 |
| VASP | r2scan+rvv10 | 500 | Cr2Cl6 | 22.090 | 5 | −74.74173 |  | 0.5082 |
| VASP | r2scan+rvv10 (spin) | 500 | Cr2Cl6 | 22.090 | 5 | −80.00688 |  | 0.0051 |
| VASP | r2scan+rvv10 (spin) | 500 | Cr2Cl6 | 22.090 | 5 | −79.98528 |  | 0.0213 |
| VASP | r2scan+rvv10 (spin) | 500 | Cr4Cl12 | 22.090 | 4 | −160.01402 |  | 0.0095 |
| VASP | r2scan+rvv10 (spin) | 500 | Cr2Cl6 | 22.090 | 8 | −80.00794 |  | 0.0037 |
| VASP | r2scan+rvv10 (spin) | 500 | Cr4Cl12 | 22.090 | 4 | −159.97103 |  | 0.0204 |
| VASP | r2scan+rvv10 (spin) | 600 | Cr2Cl6 | 22.090 | 23 | −80.05476 | 0.098 | 0.0023 |
| VASP | r2scan+rvv10 (spin) | 500 | Cr2O4 | 9.446 | 15 | −69.44684 |  | 0.5802 |
| VASP | r2scan+rvv10 (spin) | 600 | Cr2O4 | 9.347 | 24 | −69.55404 | 0.159 | 0.0104 |
| VASP | r2scan+rvv10 | 500 | Cr2O4 | 9.347 | 36 | −67.06452 |  | 0.4744 |
| VASP | r2scan+rvv10 (spin) | 500 | Cr2O4 | 9.347 | 36 | −69.50842 |  | 0.0402 |
| VASP | r2scan+rvv10 (spin) | 500 | Cr2O4 | 9.347 | 36 | −69.07031 |  | 0.0188 |
| VASP | r2scan+rvv10 (spin) | 500 | Cr4O8 | 9.347 | 27 | −138.33828 |  | 0.5509 |
| VASP | r2scan+rvv10 (spin) | 500 | Cr2O4 | 9.347 | 36 | −69.50250 |  | 0.0164 |
| VASP | r2scan+rvv10 (spin) | 500 | Cr4O8 | 9.347 | 28 | −138.38355 |  | 0.1851 |
| VASP | r2scan+rvv10 (spin) | 500 | Cr4O8 | 9.347 | 20 | −138.32255 |  | 0.5490 |
| VASP | r2scan+rvv10 (spin) | 500 | Cr2O4 | 10.667 | 33 | −68.79815 |  | 0.2759 |
| VASP | r2scan+rvv10 (spin) | 500 | Cr2O4 | 10.667 | 33 | −68.33418 |  | 0.6180 |
| VASP | r2scan+rvv10 (spin) | 500 | Cr4O8 | 10.667 | 18 | −136.88035 |  | 0.5672 |
| VASP | r2scan+rvv10 (spin) | 600 | Cr4O8 | 9.328 | 15 | −138.52763 | 0.008 | 0.0084 |
| VASP | r2scan+rvv10 (spin) | 600 | Cr2O4 | 9.347 | 90 | −69.55144 | 0.164 | 0.0389 |
| VASP | r2scan+rvv10 (spin) | 600 | Cr4O8 | 9.328 | 50 | −138.52614 | 0.023 | 0.0125 |
